# Ordering by a cluster expansion and Monte Carlo: Lu3B8Sb5O24

DFT here is VASP in r²SCAN+rVV10.

## The cells

The lattice of Lu3B8Sb5O24 (F1), in its primitive cell (Å, degrees and fractional coordinates), with the shared sites' fillings Sb 0.625, Lu 0.375
P1; a 6.246, b 6.471, c 11.189, α 84.3, β 88.3, γ 81.2
Sb/Lu 0.505 0.683 0.868
Sb/Lu 0.248 0.795 0.145
Sb/Lu 0.598 0.117 0.645
Sb/Lu 0.703 0.790 0.353
B 0.528 0.143 0.935
B 0.702 0.833 0.084
B 0.387 0.795 0.604
B 0.216 0.770 0.402
O 0.203 0.762 0.941
O 0.598 0.669 0.133
O 0.281 0.021 0.590
O 0.677 0.106 0.400
O 0.503 0.027 0.829
O 0.805 0.914 0.184
O 0.317 0.686 0.715
O 0.331 0.683 0.510
O 0.160 0.603 0.337
O 0.004 0.894 0.430
O 0.537 0.990 0.039
O 0.838 0.794 0.985
Sb/Lu 0.035 0.160 0.871
Sb/Lu 0.790 0.261 0.149
Sb/Lu 0.018 0.626 0.670
Sb/Lu 0.282 0.294 0.345
B 0.018 0.644 0.957
B 0.231 0.312 0.069
B 0.068 0.140 0.620
B 0.904 0.117 0.415
O 0.710 0.246 0.924
O 0.105 0.133 0.085
O 0.115 0.310 0.685
O 0.356 0.891 0.323
O 0.971 0.547 0.850
O 0.365 0.321 0.170
O 0.932 0.016 0.700
O 0.986 0.229 0.309
O 0.943 0.227 0.516
O 0.613 0.808 0.615
O 0.060 0.493 0.061
O 0.342 0.303 0.952

The last line of VASP's OSZICAR on the fine mesh, in eV for the primitive cell
O1, 40 atoms: 1 F= -.53438783E+03 E0= -.53438783E+03  d E =-.628410E-13
O2, 40 atoms: 1 F= -.53389411E+03 E0= -.53389411E+03  d E =-.440684E-35
O3, 40 atoms: 1 F= -.53311088E+03 E0= -.53311088E+03  d E =-.469175E-11
O4, 40 atoms: 1 F= -.53297356E+03 E0= -.53297356E+03  d E =-.185589E-18
O5, 40 atoms: 1 F= -.53296636E+03 E0= -.53296636E+03  d E =-.148065E-19
O6, 40 atoms: 1 F= -.53290528E+03 E0= -.53290528E+03  d E =-.115873E-27
O7, 40 atoms: 1 F= -.53289528E+03 E0= -.53289528E+03  d E =-.253045E-11
O8, 40 atoms: 1 F= -.53289445E+03 E0= -.53289445E+03  d E =-.578835E-17
O9, 40 atoms: 1 F= -.53286461E+03 E0= -.53286461E+03  d E =-.750809E-19
O10, 40 atoms: 1 F= -.53263019E+03 E0= -.53263019E+03  d E =-.104701E-23
O11, 40 atoms: 1 F= -.53255498E+03 E0= -.53255498E+03  d E =-.264304E-11
O12, 40 atoms: 1 F= -.53238726E+03 E0= -.53238726E+03  d E =-.195897E-11
O13, 40 atoms: 1 F= -.53228882E+03 E0= -.53228882E+03  d E =-.576776E-43
O14, 40 atoms: 1 F= -.53192465E+03 E0= -.53192465E+03  d E =-.296156E-56
F1-SQS, 40 atoms: 1 F= -.52983645E+03 E0= -.52983645E+03  d E =-.576535E-33

Orderings in DFT, in meV per atom from the lowest. Those without an earlier name are named O with their rank
| Ordering | Atoms | Space group | Volume (Å³/atom) | Gap in r²SCAN+rVV10 (eV) | DFT | Predicted with it left out |
| --- | --- | --- | --- | --- | --- | --- |
| O1 | 40 | P1 | 11.06 | 2.928 | 0.00 | 2.83 |
| O2 | 40 | P1 | 10.87 | 2.971 | 12.34 | 19.12 |
| O3 | 40 | P1 | 11.32 | 2.985 | 31.92 | 32.81 |
| O4 | 40 | P1 | 11.08 | 2.883 | 35.36 | 39.56 |
| O5 | 40 | P1 | 11.11 | 2.485 | 35.54 | 31.58 |
| O6 | 40 | P1 | 11.10 | 2.716 | 37.06 | 20.91 |
| O7 | 40 | P1 | 11.08 | 3.098 | 37.31 | 45.17 |
| O8 | 40 | P1 | 11.07 | 3.217 | 37.33 | 42.39 |
| O9 | 40 | P1 | 10.97 | 3.309 | 38.08 | 31.65 |
| O10 | 40 | P1 | 11.18 | 3.015 | 43.94 | 44.65 |
| O11 | 40 | P1 | 11.18 | 3.000 | 45.82 | 44.34 |
| O12 | 40 | P1 | 11.07 | 2.996 | 50.01 | 44.05 |
| O13 | 40 | P1 | 11.50 | 2.776 | 52.48 | 54.57 |
| O14 | 40 | P1 | 11.52 | 3.231 | 61.58 | 76.63 |
| F1-SQS | 40 | P1 | 11.50 | 2.973 | 113.78 | 94.10 |

## The lowest new orderings as DFT relaxed them

O1: a 6.305, b 6.398, c 11.119, α 84.3, β 89.6, γ 82.3
Sb 0.494 0.695 0.866
Lu 0.248 0.801 0.141
Sb 0.607 0.125 0.652
Sb 0.708 0.802 0.350
B 0.525 0.132 0.947
B 0.705 0.808 0.085
B 0.378 0.804 0.595
B 0.224 0.781 0.390
O 0.202 0.785 0.933
O 0.617 0.618 0.131
O 0.261 0.015 0.592
O 0.692 0.116 0.368
O 0.500 0.021 0.825
O 0.806 0.901 0.183
O 0.323 0.672 0.711
O 0.325 0.683 0.501
O 0.183 0.619 0.311
O 0.011 0.902 0.412
O 0.511 0.953 0.039
O 0.847 0.800 0.981
Lu 0.031 0.139 0.886
Lu 0.769 0.279 0.154
Sb 0.023 0.599 0.679
Sb 0.297 0.303 0.348
B 0.021 0.643 0.958
B 0.233 0.304 0.074
B 0.060 0.125 0.626
B 0.912 0.128 0.408
O 0.714 0.227 0.954
O 0.098 0.133 0.087
O 0.116 0.288 0.700
O 0.362 0.919 0.316
O 0.986 0.526 0.858
O 0.390 0.296 0.173
O 0.921 0.001 0.716
O 0.996 0.264 0.311
O 0.920 0.211 0.525
O 0.603 0.836 0.604
O 0.084 0.508 0.070
O 0.335 0.288 0.953
Energy 0.00 meV per atom.

O2: a 6.269, b 6.388, c 11.079, α 82.7, β 90.4, γ 81.2
Lu 0.528 0.635 0.874
Lu 0.254 0.787 0.141
Sb 0.573 0.107 0.670
Sb 0.733 0.787 0.354
B 0.509 0.155 0.942
B 0.701 0.834 0.075
B 0.390 0.770 0.617
B 0.259 0.780 0.394
O 0.197 0.764 0.939
O 0.596 0.639 0.087
O 0.283 0.999 0.610
O 0.702 0.085 0.394
O 0.469 0.031 0.840
O 0.836 0.854 0.182
O 0.309 0.631 0.716
O 0.381 0.689 0.503
O 0.207 0.614 0.322
O 0.046 0.902 0.413
O 0.522 0.009 0.055
O 0.829 0.839 0.965
Lu 0.036 0.116 0.879
Sb 0.793 0.298 0.139
Sb 0.006 0.606 0.668
Sb 0.295 0.295 0.346
B 1.000 0.666 0.946
B 0.214 0.320 0.068
B 0.064 0.122 0.629
B 0.922 0.121 0.413
O 0.694 0.272 0.920
O 0.096 0.131 0.082
O 0.107 0.285 0.704
O 0.391 0.907 0.305
O 0.929 0.564 0.844
O 0.346 0.350 0.168
O 0.933 0.985 0.709
O 0.984 0.268 0.304
O 0.959 0.220 0.517
O 0.607 0.789 0.665
O 0.024 0.502 0.059
O 0.318 0.323 0.950
Energy 12.34 meV per atom.

O3: a 6.301, b 6.512, c 11.107, α 87.0, β 88.7, γ 84.0
Sb 0.465 0.704 0.872
Lu 0.234 0.827 0.150
Sb 0.620 0.117 0.619
Lu 0.659 0.817 0.360
B 0.544 0.099 0.937
B 0.690 0.805 0.104
B 0.375 0.800 0.588
B 0.180 0.793 0.393
O 0.160 0.811 0.930
O 0.576 0.681 0.190
O 0.292 0.018 0.585
O 0.674 0.135 0.424
O 0.498 1.000 0.820
O 0.803 0.945 0.179
O 0.316 0.691 0.705
O 0.292 0.684 0.496
O 0.129 0.633 0.308
O 0.975 0.903 0.425
O 0.509 0.925 0.032
O 0.823 0.704 0.014
Lu 0.072 0.145 0.867
Sb 0.797 0.254 0.133
Sb 0.026 0.589 0.684
Sb 0.268 0.328 0.342
B 0.026 0.633 0.967
B 0.264 0.311 0.069
B 0.092 0.138 0.617
B 0.906 0.130 0.416
O 0.752 0.158 0.945
O 0.099 0.159 0.072
O 0.161 0.299 0.692
O 0.319 0.933 0.330
O 0.010 0.507 0.864
O 0.389 0.275 0.176
O 0.943 0.018 0.692
O 0.979 0.235 0.304
O 0.983 0.241 0.514
O 0.605 0.812 0.577
O 0.162 0.524 0.064
O 0.376 0.267 0.953
Energy 31.92 meV per atom.

O4: a 6.275, b 6.388, c 11.213, α 84.9, β 87.6, γ 82.2
Sb 0.501 0.699 0.857
Lu 0.258 0.779 0.150
Sb 0.608 0.132 0.643
Sb 0.697 0.805 0.357
B 0.541 0.122 0.943
B 0.706 0.804 0.089
B 0.362 0.822 0.593
B 0.202 0.775 0.396
O 0.232 0.740 0.951
O 0.610 0.620 0.140
O 0.269 0.042 0.564
O 0.656 0.127 0.397
O 0.529 0.022 0.821
O 0.785 0.913 0.189
O 0.290 0.729 0.715
O 0.291 0.684 0.512
O 0.179 0.608 0.322
O 0.983 0.907 0.417
O 0.521 0.941 0.030
O 0.865 0.779 0.991
Sb 0.048 0.148 0.893
Lu 0.760 0.283 0.149
Sb 0.014 0.609 0.685
Lu 0.283 0.269 0.361
B 0.040 0.619 0.971
B 0.250 0.289 0.080
B 0.064 0.160 0.605
B 0.893 0.145 0.402
O 0.733 0.221 0.954
O 0.106 0.117 0.079
O 0.137 0.313 0.679
O 0.345 0.915 0.326
O 0.009 0.499 0.868
O 0.396 0.276 0.174
O 0.919 0.031 0.676
O 0.971 0.242 0.294
O 0.959 0.263 0.498
O 0.590 0.835 0.602
O 0.085 0.485 0.081
O 0.356 0.283 0.956
Energy 35.36 meV per atom.

O5: a 6.283, b 6.433, c 11.265, α 81.1, β 89.0, γ 81.1
Sb 0.492 0.695 0.863
Sb 0.269 0.798 0.150
Sb 0.623 0.147 0.657
Sb 0.734 0.783 0.355
B 0.525 0.127 0.942
B 0.716 0.804 0.092
B 0.383 0.838 0.595
B 0.229 0.763 0.400
O 0.202 0.775 0.931
O 0.642 0.614 0.147
O 0.258 0.056 0.567
O 0.659 0.102 0.382
O 0.505 0.020 0.828
O 0.801 0.909 0.187
O 0.309 0.717 0.711
O 0.354 0.709 0.508
O 0.196 0.580 0.354
O 0.001 0.894 0.420
O 0.513 0.945 0.042
O 0.851 0.801 0.986
Lu 0.036 0.135 0.884
Lu 0.777 0.280 0.143
Sb 0.020 0.624 0.675
Lu 0.305 0.255 0.341
B 0.018 0.640 0.956
B 0.239 0.293 0.066
B 0.058 0.148 0.618
B 0.886 0.129 0.408
O 0.714 0.221 0.948
O 0.113 0.107 0.087
O 0.106 0.304 0.692
O 0.346 0.904 0.308
O 0.974 0.546 0.849
O 0.396 0.296 0.156
O 0.935 0.009 0.714
O 0.969 0.252 0.309
O 0.895 0.217 0.522
O 0.605 0.863 0.618
O 0.057 0.470 0.057
O 0.330 0.281 0.943
Energy 35.54 meV per atom.

O6: a 6.262, b 6.460, c 11.130, α 84.6, β 89.3, γ 82.3
Sb 0.474 0.701 0.873
Lu 0.237 0.809 0.151
Sb 0.610 0.117 0.644
Sb 0.675 0.801 0.351
B 0.543 0.115 0.935
B 0.690 0.810 0.096
B 0.374 0.806 0.596
B 0.195 0.777 0.397
O 0.173 0.806 0.933
O 0.582 0.672 0.178
O 0.279 0.030 0.575
O 0.654 0.120 0.404
O 0.486 0.016 0.816
O 0.801 0.936 0.181
O 0.302 0.704 0.714
O 0.302 0.679 0.509
O 0.171 0.616 0.320
O 0.983 0.902 0.422
O 0.508 0.938 0.027
O 0.826 0.728 0.004
Lu 0.072 0.153 0.869
Sb 0.800 0.265 0.138
Sb 0.016 0.607 0.680
Lu 0.292 0.279 0.355
B 0.028 0.634 0.966
B 0.270 0.304 0.073
B 0.075 0.147 0.611
B 0.892 0.129 0.408
O 0.750 0.168 0.931
O 0.108 0.147 0.075
O 0.143 0.304 0.686
O 0.334 0.925 0.331
O 0.006 0.516 0.862
O 0.407 0.265 0.175
O 0.936 0.022 0.694
O 0.967 0.234 0.297
O 0.962 0.245 0.504
O 0.602 0.821 0.608
O 0.145 0.515 0.070
O 0.372 0.285 0.951
Energy 37.06 meV per atom.

O7: a 6.249, b 6.476, c 11.191, α 82.7, β 87.8, γ 80.7
Lu 0.521 0.636 0.870
Sb 0.251 0.700 0.153
Sb 0.594 0.118 0.683
Sb 0.709 0.764 0.364
B 0.503 0.181 0.928
B 0.675 0.868 0.067
B 0.406 0.787 0.620
B 0.276 0.757 0.406
O 0.192 0.773 0.930
O 0.562 0.685 0.078
O 0.303 0.015 0.598
O 0.699 0.053 0.419
O 0.447 0.037 0.843
O 0.789 0.893 0.187
O 0.303 0.654 0.711
O 0.428 0.699 0.508
O 0.278 0.568 0.350
O 0.055 0.860 0.432
O 0.541 0.070 0.047
O 0.826 0.860 0.966
Lu 0.046 0.112 0.874
Sb 0.791 0.222 0.160
Sb 0.005 0.613 0.670
Lu 0.301 0.234 0.361
B 0.993 0.682 0.944
B 0.185 0.344 0.057
B 0.081 0.128 0.623
B 0.932 0.080 0.419
O 0.680 0.284 0.874
O 0.069 0.159 0.067
O 0.110 0.292 0.697
O 0.395 0.900 0.318
O 0.919 0.586 0.843
O 0.308 0.368 0.164
O 0.944 0.993 0.699
O 0.991 0.188 0.302
O 0.995 0.211 0.504
O 0.612 0.802 0.676
O 0.012 0.528 0.053
O 0.312 0.348 0.943
Energy 37.31 meV per atom.

O8: a 6.275, b 6.460, c 11.054, α 85.4, β 88.2, γ 82.6
Sb 0.492 0.681 0.861
Sb 0.240 0.828 0.142
Sb 0.627 0.116 0.630
Lu 0.702 0.799 0.364
B 0.521 0.106 0.939
B 0.710 0.825 0.109
B 0.409 0.793 0.590
B 0.204 0.793 0.391
O 0.190 0.772 0.918
O 0.660 0.636 0.181
O 0.311 0.014 0.593
O 0.686 0.124 0.437
O 0.525 0.986 0.826
O 0.764 0.967 0.195
O 0.339 0.662 0.699
O 0.367 0.700 0.480
O 0.110 0.626 0.333
O 0.009 0.913 0.433
O 0.502 0.930 0.044
O 0.855 0.804 0.003
Lu 0.021 0.106 0.880
Lu 0.764 0.303 0.140
Sb 0.033 0.587 0.670
Sb 0.262 0.330 0.334
B 0.003 0.645 0.952
B 0.222 0.298 0.058
B 0.100 0.128 0.627
B 0.916 0.136 0.425
O 0.705 0.210 0.952
O 0.096 0.118 0.086
O 0.140 0.280 0.713
O 0.332 0.919 0.302
O 0.933 0.569 0.840
O 0.368 0.327 0.153
O 0.954 0.990 0.694
O 0.967 0.255 0.309
O 0.998 0.244 0.521
O 0.636 0.807 0.601
O 0.043 0.468 0.043
O 0.325 0.255 0.940
Energy 37.33 meV per atom.

O9: a 6.292, b 6.387, c 11.118, α 82.9, β 89.2, γ 81.7
Sb 0.489 0.683 0.871
Sb 0.254 0.818 0.140
Sb 0.601 0.116 0.643
Sb 0.707 0.799 0.356
B 0.519 0.132 0.938
B 0.708 0.820 0.093
B 0.406 0.779 0.605
B 0.219 0.768 0.401
O 0.192 0.785 0.927
O 0.638 0.627 0.149
O 0.306 0.012 0.596
O 0.689 0.099 0.408
O 0.509 0.016 0.823
O 0.778 0.936 0.192
O 0.341 0.664 0.716
O 0.337 0.671 0.510
O 0.145 0.612 0.332
O 0.017 0.891 0.438
O 0.504 0.955 0.040
O 0.849 0.816 0.991
Lu 0.025 0.146 0.873
Lu 0.770 0.296 0.139
Lu 0.010 0.639 0.661
Sb 0.277 0.305 0.340
B 0.002 0.649 0.951
B 0.224 0.305 0.063
B 0.083 0.137 0.623
B 0.916 0.122 0.417
O 0.705 0.230 0.947
O 0.101 0.120 0.081
O 0.117 0.298 0.695
O 0.356 0.899 0.316
O 0.948 0.562 0.846
O 0.376 0.310 0.161
O 0.949 0.991 0.698
O 0.985 0.235 0.302
O 0.973 0.235 0.513
O 0.640 0.800 0.616
O 0.049 0.482 0.056
O 0.324 0.288 0.942
Energy 38.08 meV per atom.

O10: a 6.210, b 6.518, c 11.182, α 87.3, β 86.7, γ 81.9
Sb 0.521 0.717 0.858
Lu 0.249 0.793 0.142
Lu 0.579 0.140 0.621
Sb 0.683 0.809 0.355
B 0.541 0.115 0.941
B 0.709 0.798 0.088
B 0.367 0.809 0.589
B 0.197 0.787 0.392
O 0.242 0.711 0.950
O 0.613 0.620 0.136
O 0.251 0.020 0.586
O 0.659 0.119 0.399
O 0.524 0.029 0.819
O 0.779 0.919 0.184
O 0.317 0.706 0.712
O 0.281 0.686 0.503
O 0.158 0.625 0.310
O 0.986 0.915 0.414
O 0.522 0.926 0.023
O 0.873 0.763 0.988
Sb 0.040 0.132 0.881
Lu 0.771 0.285 0.152
Sb 0.035 0.602 0.689
Sb 0.264 0.321 0.349
B 0.049 0.599 0.969
B 0.245 0.282 0.081
B 0.064 0.169 0.618
B 0.889 0.135 0.412
O 0.743 0.199 0.960
O 0.111 0.114 0.093
O 0.196 0.335 0.651
O 0.348 0.912 0.323
O 0.019 0.474 0.864
O 0.391 0.286 0.182
O 0.905 0.126 0.715
O 0.970 0.259 0.311
O 0.910 0.237 0.523
O 0.594 0.826 0.579
O 0.077 0.474 0.081
O 0.369 0.276 0.968
Energy 43.94 meV per atom.

O11: a 6.321, b 6.437, c 11.145, α 84.4, β 88.4, γ 82.4
Sb 0.496 0.709 0.854
Sb 0.265 0.823 0.142
Lu 0.626 0.101 0.626
Sb 0.713 0.802 0.355
B 0.524 0.132 0.938
B 0.713 0.823 0.092
B 0.388 0.788 0.594
B 0.211 0.780 0.392
O 0.205 0.778 0.925
O 0.643 0.631 0.144
O 0.289 0.013 0.589
O 0.676 0.101 0.415
O 0.511 0.029 0.821
O 0.776 0.943 0.191
O 0.319 0.665 0.707
O 0.327 0.682 0.496
O 0.142 0.621 0.322
O 0.006 0.907 0.421
O 0.513 0.951 0.037
O 0.862 0.814 0.990
Lu 0.032 0.124 0.883
Lu 0.773 0.301 0.140
Sb 0.022 0.593 0.678
Sb 0.268 0.318 0.339
B 0.019 0.646 0.956
B 0.229 0.306 0.066
B 0.083 0.118 0.631
B 0.904 0.128 0.420
O 0.713 0.227 0.951
O 0.104 0.123 0.088
O 0.138 0.282 0.704
O 0.350 0.912 0.310
O 0.969 0.540 0.853
O 0.378 0.314 0.165
O 0.949 0.989 0.713
O 0.967 0.260 0.314
O 0.937 0.219 0.533
O 0.614 0.787 0.610
O 0.057 0.484 0.059
O 0.332 0.282 0.948
Energy 45.82 meV per atom.

O12: a 6.252, b 6.413, c 11.152, α 86.9, β 87.2, γ 83.3
Sb 0.503 0.694 0.857
Lu 0.232 0.811 0.147
Sb 0.611 0.124 0.614
Lu 0.687 0.805 0.354
B 0.541 0.107 0.944
B 0.707 0.817 0.100
B 0.370 0.800 0.586
B 0.185 0.790 0.394
O 0.225 0.740 0.950
O 0.623 0.637 0.171
O 0.285 0.020 0.580
O 0.676 0.142 0.420
O 0.527 0.002 0.828
O 0.797 0.943 0.186
O 0.312 0.697 0.709
O 0.278 0.676 0.501
O 0.118 0.629 0.313
O 0.984 0.916 0.422
O 0.516 0.938 0.042
O 0.852 0.765 0.996
Sb 0.047 0.147 0.883
Lu 0.770 0.295 0.146
Sb 0.020 0.595 0.686
Sb 0.264 0.328 0.345
B 0.034 0.618 0.971
B 0.246 0.296 0.074
B 0.080 0.143 0.611
B 0.907 0.142 0.412
O 0.733 0.212 0.956
O 0.102 0.128 0.077
O 0.141 0.298 0.691
O 0.341 0.907 0.324
O 0.007 0.493 0.869
O 0.390 0.294 0.171
O 0.920 0.017 0.668
O 0.979 0.247 0.300
O 0.989 0.261 0.505
O 0.601 0.810 0.572
O 0.083 0.488 0.081
O 0.358 0.277 0.954
Energy 50.01 meV per atom.

O13: a 6.351, b 6.531, c 11.209, α 87.0, β 88.2, γ 82.2
Sb 0.461 0.687 0.876
Sb 0.260 0.804 0.168
Sb 0.602 0.105 0.639
Lu 0.663 0.830 0.363
B 0.558 0.081 0.931
B 0.707 0.805 0.105
B 0.362 0.798 0.590
B 0.174 0.792 0.401
O 0.157 0.825 0.916
O 0.574 0.686 0.195
O 0.274 0.019 0.587
O 0.649 0.158 0.414
O 0.523 0.979 0.810
O 0.776 0.959 0.180
O 0.312 0.689 0.706
O 0.272 0.679 0.504
O 0.163 0.628 0.311
O 0.963 0.908 0.422
O 0.544 0.890 0.014
O 0.878 0.677 0.050
Lu 0.064 0.158 0.869
Sb 0.784 0.267 0.139
Sb 0.020 0.604 0.691
Lu 0.278 0.285 0.352
B 0.053 0.645 0.969
B 0.273 0.306 0.066
B 0.071 0.147 0.611
B 0.885 0.148 0.407
O 0.751 0.154 0.939
O 0.070 0.226 0.059
O 0.135 0.305 0.689
O 0.318 0.934 0.347
O 0.015 0.521 0.868
O 0.377 0.251 0.174
O 0.922 0.032 0.683
O 0.960 0.237 0.297
O 0.986 0.249 0.501
O 0.591 0.814 0.573
O 0.243 0.540 0.043
O 0.374 0.229 0.949
Energy 52.48 meV per atom.

O14: a 6.317, b 6.538, c 11.455, α 83.4, β 86.3, γ 78.9
Lu 0.520 0.684 0.884
Sb 0.224 0.707 0.148
Sb 0.599 0.127 0.663
Sb 0.707 0.767 0.361
B 0.524 0.190 0.920
B 0.674 0.870 0.071
B 0.411 0.799 0.629
B 0.269 0.728 0.424
O 0.193 0.711 0.971
O 0.521 0.726 0.087
O 0.309 0.035 0.599
O 0.697 0.059 0.410
O 0.516 0.039 0.833
O 0.770 0.886 0.190
O 0.320 0.718 0.737
O 0.361 0.675 0.541
O 0.282 0.543 0.371
O 0.032 0.836 0.448
O 0.601 0.090 0.035
O 0.811 0.799 0.973
Sb 0.001 0.249 0.848
Sb 0.812 0.212 0.162
Lu 0.033 0.680 0.652
Lu 0.303 0.231 0.348
B 0.991 0.640 0.954
B 0.192 0.300 0.060
B 0.076 0.148 0.609
B 0.934 0.066 0.415
O 0.660 0.342 0.868
O 0.103 0.104 0.086
O 0.063 0.337 0.669
O 0.388 0.878 0.351
O 0.959 0.572 0.838
O 0.295 0.365 0.158
O 0.939 0.017 0.679
O 0.011 0.138 0.301
O 0.004 0.205 0.489
O 0.642 0.814 0.640
O 0.984 0.454 0.041
O 0.309 0.307 0.946
Energy 61.58 meV per atom.

## Every temperature

Canonical Monte Carlo (mchammer), cooling 16 boxes of 6×6×6 cells with 1728 shared sites, for about 181 kept sweeps at each temperature. Energies are from the lowest ordering in DFT, and ± is the standard error over the boxes. Vibrations are left out. The random limit has 60.20 meV per atom (± 6.99 over refits, for its height over the lowest ordering's fitted energy), and an entropy of 0.1323 k per atom, from which the rest is integrated. Its error grows on cooling, and can take it below zero
| T (K) | Energy (meV/atom) | Heat capacity (k per shared site) | Entropy (k/atom) | Free energy (meV/atom) |
| --- | --- | --- | --- | --- |
| 40000 | 55.10 ± 0.04 | 0.008 ± 0.000 | 0.1316 | −398.42 |
| 16000 | 46.92 ± 0.04 | 0.051 ± 0.002 | 0.1274 | −128.76 |
| 9000 | 37.05 ± 0.06 | 0.146 ± 0.006 | 0.1175 | −54.06 |
| 6000 | 27.84 ± 0.04 | 0.226 ± 0.009 | 0.1026 | −25.23 |
| 4000 | 18.07 ± 0.02 | 0.322 ± 0.009 | 0.0790 | −9.17 |
| 3853 | 17.21 ± 0.02 | 0.360 ± 0.012 | 0.0765 | −8.18 |
| 3705 | 16.37 ± 0.02 | 0.335 ± 0.007 | 0.0739 | −7.22 |
| 3557 | 15.48 ± 0.02 | 0.351 ± 0.007 | 0.0710 | −6.30 |
| 3409 | 14.56 ± 0.02 | 0.342 ± 0.009 | 0.0680 | −5.41 |
| 3261 | 13.64 ± 0.02 | 0.356 ± 0.006 | 0.0648 | −4.56 |
| 3112 | 12.72 ± 0.01 | 0.368 ± 0.007 | 0.0614 | −3.75 |
| 3000 | 12.03 ± 0.02 | 0.360 ± 0.008 | 0.0588 | −3.17 |
| 2816 | 10.86 ± 0.02 | 0.345 ± 0.008 | 0.0541 | −2.28 |
| 2668 | 9.94 ± 0.02 | 0.352 ± 0.011 | 0.0502 | −1.61 |
| 2520 | 8.99 ± 0.01 | 0.359 ± 0.008 | 0.0460 | −1.00 |
| 2400 | 8.31 ± 0.01 | 0.355 ± 0.014 | 0.0428 | −0.54 |
| 2000 | 5.92 ± 0.02 | 0.319 ± 0.019 | 0.0301 | 0.74 |
| 1700 | 4.41 ± 0.04 | 0.220 ± 0.020 | 0.0205 | 1.40 |
| 1450 | 3.35 ± 0.03 | 0.124 ± 0.009 | 0.0127 | 1.77 |
| 1200 | 2.63 ± 0.04 | 0.091 ± 0.012 | 0.0063 | 1.98 |
| 1050 | 2.35 ± 0.02 | 0.039 ± 0.005 | 0.0034 | 2.04 |
| 900 | 2.19 ± 0.02 | 0.020 ± 0.005 | 0.0015 | 2.08 |
| 780 | 2.12 ± 0.02 | 0.006 ± 0.003 | 0.0005 | 2.09 |
| 680 | 2.09 ± 0.01 | 0.008 ± 0.005 | 0.0000 | 2.09 |
| 600 | 2.07 ± 0.01 | 0.002 ± 0.002 | −0.0003 | 2.09 |
| 520 | 2.05 ± 0.01 | 0.003 ± 0.003 | −0.0007 | 2.08 |
| 450 | 2.04 ± 0.00 | 0.000 ± 0.000 | −0.0009 | 2.08 |
| 390 | 2.04 ± 0.00 | 0.000 ± 0.000 | −0.0009 | 2.07 |
| 340 | 2.04 ± 0.00 | 0.000 ± 0.000 | −0.0009 | 2.07 |
| 300 | 2.04 ± 0.00 | 0.000 ± 0.000 | −0.0009 | 2.07 |
| 260 | 2.04 ± 0.00 | 0.000 ± 0.000 | −0.0009 | 2.06 |
| 225 | 2.04 ± 0.00 | 0.000 ± 0.000 | −0.0009 | 2.06 |
| 195 | 2.04 ± 0.00 | 0.000 ± 0.000 | −0.0009 | 2.06 |
| 170 | 2.04 ± 0.00 | 0.000 ± 0.000 | −0.0009 | 2.06 |
| 145 | 2.04 ± 0.00 | 0.000 ± 0.000 | −0.0009 | 2.06 |
| 125 | 2.04 ± 0.00 | 0.000 ± 0.000 | −0.0009 | 2.05 |
| 105 | 2.04 ± 0.00 | 0.000 ± 0.000 | −0.0009 | 2.05 |
| 90 | 2.04 ± 0.00 | 0.000 ± 0.000 | −0.0009 | 2.05 |
| 75 | 2.04 ± 0.00 | 0.000 ± 0.000 | −0.0009 | 2.05 |
| 62 | 2.04 ± 0.00 | 0.000 ± 0.000 | −0.0009 | 2.05 |
| 50 | 2.04 ± 0.00 | 0.000 ± 0.000 | −0.0009 | 2.05 |
| 40 | 2.04 ± 0.00 | 0.000 ± 0.000 | −0.0009 | 2.05 |

Order of Sb/Lu in those boxes. α is the Warren–Cowley parameter of a shell, with its number of neighbours: negative where unlike neighbours are commoner than by chance. The strongest wave's share of the occupations' variance, and the correlation beyond a quarter of the box along each axis (a root mean square), are near 0 without long-range order. Both leave out the order that comes from each element's preference for kinds of site, which the next table has, so they are also 0 in a crystal that is fully ordered in that way
| T (K) | α at 3.77 Å (4.5) | α at 4.33 Å (4) | α at 4.84 Å (1) | α at 5.22 Å (0.75) | α at 6.11 Å (10) | Strongest wave | Far along a | Far along b | Far along c |
| --- | --- | --- | --- | --- | --- | --- | --- | --- | --- |
| 40000 | −0.008 | 0.008 | −0.037 | 0.050 | −0.001 | 0.019 | 0.02 | 0.03 | 0.03 |
| 16000 | −0.020 | 0.023 | −0.080 | 0.144 | 0.008 | 0.019 | 0.02 | 0.03 | 0.03 |
| 9000 | −0.035 | 0.033 | −0.121 | 0.292 | 0.033 | 0.017 | 0.02 | 0.02 | 0.02 |
| 6000 | −0.046 | 0.048 | −0.139 | 0.464 | 0.074 | 0.015 | 0.02 | 0.02 | 0.02 |
| 4000 | −0.056 | 0.059 | −0.157 | 0.670 | 0.131 | 0.012 | 0.02 | 0.02 | 0.02 |
| 3853 | −0.056 | 0.060 | −0.157 | 0.690 | 0.138 | 0.011 | 0.02 | 0.01 | 0.02 |
| 3705 | −0.057 | 0.062 | −0.156 | 0.710 | 0.144 | 0.011 | 0.01 | 0.02 | 0.01 |
| 3557 | −0.058 | 0.062 | −0.156 | 0.729 | 0.151 | 0.011 | 0.01 | 0.01 | 0.01 |
| 3409 | −0.058 | 0.064 | −0.154 | 0.750 | 0.157 | 0.010 | 0.01 | 0.01 | 0.01 |
| 3261 | −0.059 | 0.065 | −0.151 | 0.771 | 0.163 | 0.010 | 0.01 | 0.01 | 0.01 |
| 3112 | −0.059 | 0.066 | −0.150 | 0.792 | 0.171 | 0.009 | 0.01 | 0.01 | 0.01 |
| 3000 | −0.060 | 0.066 | −0.149 | 0.807 | 0.176 | 0.009 | 0.01 | 0.01 | 0.01 |
| 2816 | −0.061 | 0.068 | −0.144 | 0.833 | 0.185 | 0.008 | 0.01 | 0.01 | 0.01 |
| 2668 | −0.061 | 0.068 | −0.141 | 0.853 | 0.192 | 0.008 | 0.01 | 0.01 | 0.01 |
| 2520 | −0.062 | 0.069 | −0.136 | 0.873 | 0.200 | 0.007 | 0.01 | 0.01 | 0.01 |
| 2400 | −0.062 | 0.070 | −0.133 | 0.888 | 0.205 | 0.006 | 0.01 | 0.01 | 0.01 |
| 2000 | −0.064 | 0.071 | −0.113 | 0.937 | 0.225 | 0.004 | 0.01 | 0.01 | 0.01 |
| 1700 | −0.065 | 0.071 | −0.098 | 0.965 | 0.237 | 0.003 | 0.00 | 0.00 | 0.00 |
| 1450 | −0.066 | 0.070 | −0.085 | 0.982 | 0.245 | 0.002 | 0.00 | 0.00 | 0.00 |
| 1200 | −0.066 | 0.069 | −0.075 | 0.993 | 0.250 | 0.001 | 0.00 | 0.00 | 0.00 |
| 1050 | −0.067 | 0.068 | −0.070 | 0.997 | 0.252 | 0.000 | 0.00 | 0.00 | 0.00 |
| 900 | −0.067 | 0.068 | −0.068 | 0.999 | 0.253 | 0.000 | 0.00 | 0.00 | 0.00 |
| 780 | −0.067 | 0.067 | −0.067 | 1.000 | 0.253 | 0.000 | 0.00 | 0.00 | 0.00 |
| 680 | −0.067 | 0.067 | −0.067 | 1.000 | 0.253 | 0.000 | 0.00 | 0.00 | 0.00 |
| 600 | −0.067 | 0.067 | −0.067 | 1.000 | 0.253 | 0.000 | 0.00 | 0.00 | 0.00 |
| 520 | −0.067 | 0.067 | −0.067 | 1.000 | 0.253 | 0.000 | 0.00 | 0.00 | 0.00 |
| 450 | −0.067 | 0.067 | −0.067 | 1.000 | 0.253 | 0.000 | 0.00 | 0.00 | 0.00 |
| 390 | −0.067 | 0.067 | −0.067 | 1.000 | 0.253 | 0.000 | 0.00 | 0.00 | 0.00 |
| 340 | −0.067 | 0.067 | −0.067 | 1.000 | 0.253 | 0.000 | 0.00 | 0.00 | 0.00 |
| 300 | −0.067 | 0.067 | −0.067 | 1.000 | 0.253 | 0.000 | 0.00 | 0.00 | 0.00 |
| 260 | −0.067 | 0.067 | −0.067 | 1.000 | 0.253 | 0.000 | 0.00 | 0.00 | 0.00 |
| 225 | −0.067 | 0.067 | −0.067 | 1.000 | 0.253 | 0.000 | 0.00 | 0.00 | 0.00 |
| 195 | −0.067 | 0.067 | −0.067 | 1.000 | 0.253 | 0.000 | 0.00 | 0.00 | 0.00 |
| 170 | −0.067 | 0.067 | −0.067 | 1.000 | 0.253 | 0.000 | 0.00 | 0.00 | 0.00 |
| 145 | −0.067 | 0.067 | −0.067 | 1.000 | 0.253 | 0.000 | 0.00 | 0.00 | 0.00 |
| 125 | −0.067 | 0.067 | −0.067 | 1.000 | 0.253 | 0.000 | 0.00 | 0.00 | 0.00 |
| 105 | −0.067 | 0.067 | −0.067 | 1.000 | 0.253 | 0.000 | 0.00 | 0.00 | 0.00 |
| 90 | −0.067 | 0.067 | −0.067 | 1.000 | 0.253 | 0.000 | 0.00 | 0.00 | 0.00 |
| 75 | −0.067 | 0.067 | −0.067 | 1.000 | 0.253 | 0.000 | 0.00 | 0.00 | 0.00 |
| 62 | −0.067 | 0.067 | −0.067 | 1.000 | 0.253 | 0.000 | 0.00 | 0.00 | 0.00 |
| 50 | −0.067 | 0.067 | −0.067 | 1.000 | 0.253 | 0.000 | 0.00 | 0.00 | 0.00 |
| 40 | −0.067 | 0.067 | −0.067 | 1.000 | 0.253 | 0.000 | 0.00 | 0.00 | 0.00 |

The three sizes side by side, as 4×4×2 / 6×4×4 / 6×6×6 cells, with about 2667 / 786 / 181 kept sweeps at each temperature. A larger box whose energy stays above a smaller one's may have fallen out of equilibrium, and its entropy is then too high
| T (K) | Energy (meV/atom) | Heat capacity (k per shared site) | Strongest wave of Sb/Lu |
| --- | --- | --- | --- |
| 40000 | 54.99 / 55.06 / 55.10 | 0.01 / 0.01 / 0.01 | 0.10 / 0.04 / 0.02 |
| 16000 | 46.85 / 46.94 / 46.92 | 0.05 / 0.05 / 0.05 | 0.10 / 0.04 / 0.02 |
| 9000 | 37.02 / 37.09 / 37.05 | 0.13 / 0.13 / 0.15 | 0.09 / 0.04 / 0.02 |
| 6000 | 27.74 / 27.74 / 27.84 | 0.24 / 0.23 / 0.23 | 0.08 / 0.03 / 0.02 |
| 4000 | 17.95 / 18.04 / 18.07 | 0.34 / 0.33 / 0.32 | 0.06 / 0.02 / 0.01 |
| 3853 | 17.12 / 17.24 / 17.21 | 0.34 / 0.34 / 0.36 | 0.06 / 0.02 / 0.01 |
| 3705 | 16.22 / 16.30 / 16.37 | 0.35 / 0.34 / 0.33 | 0.05 / 0.02 / 0.01 |
| 3557 | 15.34 / 15.42 / 15.48 | 0.35 / 0.35 / 0.35 | 0.05 / 0.02 / 0.01 |
| 3409 | 14.44 / 14.53 / 14.56 | 0.35 / 0.36 / 0.34 | 0.05 / 0.02 / 0.01 |
| 3261 | 13.57 / 13.61 / 13.64 | 0.37 / 0.36 / 0.36 | 0.05 / 0.02 / 0.01 |
| 3112 | 12.60 / 12.68 / 12.72 | 0.36 / 0.36 / 0.37 | 0.05 / 0.02 / 0.01 |
| 3000 | 11.86 / 11.96 / 12.03 | 0.36 / 0.36 / 0.36 | 0.04 / 0.02 / 0.01 |
| 2816 | 10.71 / 10.83 / 10.86 | 0.37 / 0.36 / 0.35 | 0.04 / 0.02 / 0.01 |
| 2668 | 9.76 / 9.90 / 9.94 | 0.36 / 0.36 / 0.35 | 0.04 / 0.02 / 0.01 |
| 2520 | 8.90 / 8.98 / 8.99 | 0.36 / 0.35 / 0.36 | 0.03 / 0.01 / 0.01 |
| 2400 | 8.12 / 8.27 / 8.31 | 0.36 / 0.36 / 0.35 | 0.03 / 0.01 / 0.01 |
| 2000 | 5.79 / 5.89 / 5.92 | 0.32 / 0.31 / 0.32 | 0.02 / 0.01 / 0.00 |
| 1700 | 4.31 / 4.39 / 4.41 | 0.28 / 0.24 / 0.22 | 0.01 / 0.01 / 0.00 |
| 1450 | 3.19 / 3.34 / 3.35 | 0.21 / 0.20 / 0.12 | 0.01 / 0.00 / 0.00 |
| 1200 | 2.51 / 2.62 / 2.63 | 0.14 / 0.12 / 0.09 | 0.00 / 0.00 / 0.00 |
| 1050 | 2.19 / 2.26 / 2.35 | 0.07 / 0.08 / 0.04 | 0.00 / 0.00 / 0.00 |
| 900 | 2.06 / 2.10 / 2.19 | 0.01 / 0.02 / 0.02 | 0.00 / 0.00 / 0.00 |
| 780 | 2.04 / 2.06 / 2.12 | 0.00 / 0.01 / 0.01 | 0.00 / 0.00 / 0.00 |
| 680 | 2.04 / 2.04 / 2.09 | 0.00 / 0.00 / 0.01 | 0.00 / 0.00 / 0.00 |
| 600 | 2.04 / 2.05 / 2.07 | 0.00 / 0.01 / 0.00 | 0.00 / 0.00 / 0.00 |
| 520 | 2.04 / 2.04 / 2.05 | 0.00 / 0.00 / 0.00 | 0.00 / 0.00 / 0.00 |
| 450 | 2.04 / 2.04 / 2.04 | 0.00 / 0.00 / 0.00 | 0.00 / 0.00 / 0.00 |
| 390 | 2.04 / 2.04 / 2.04 | 0.00 / 0.00 / 0.00 | 0.00 / 0.00 / 0.00 |
| 340 | 2.04 / 2.04 / 2.04 | 0.00 / 0.00 / 0.00 | 0.00 / 0.00 / 0.00 |
| 300 | 2.04 / 2.04 / 2.04 | 0.00 / 0.00 / 0.00 | 0.00 / 0.00 / 0.00 |
| 260 | 2.04 / 2.04 / 2.04 | 0.00 / 0.00 / 0.00 | 0.00 / 0.00 / 0.00 |
| 225 | 2.04 / 2.04 / 2.04 | 0.00 / 0.00 / 0.00 | 0.00 / 0.00 / 0.00 |
| 195 | 2.04 / 2.04 / 2.04 | 0.00 / 0.00 / 0.00 | 0.00 / 0.00 / 0.00 |
| 170 | 2.04 / 2.04 / 2.04 | 0.00 / 0.00 / 0.00 | 0.00 / 0.00 / 0.00 |
| 145 | 2.04 / 2.04 / 2.04 | 0.00 / 0.00 / 0.00 | 0.00 / 0.00 / 0.00 |
| 125 | 2.04 / 2.04 / 2.04 | 0.00 / 0.00 / 0.00 | 0.00 / 0.00 / 0.00 |
| 105 | 2.04 / 2.04 / 2.04 | 0.00 / 0.00 / 0.00 | 0.00 / 0.00 / 0.00 |
| 90 | 2.04 / 2.04 / 2.04 | 0.00 / 0.00 / 0.00 | 0.00 / 0.00 / 0.00 |
| 75 | 2.04 / 2.04 / 2.04 | 0.00 / 0.00 / 0.00 | 0.00 / 0.00 / 0.00 |
| 62 | 2.04 / 2.04 / 2.04 | 0.00 / 0.00 / 0.00 | 0.00 / 0.00 / 0.00 |
| 50 | 2.04 / 2.04 / 2.04 | 0.00 / 0.00 / 0.00 | 0.00 / 0.00 / 0.00 |
| 40 | 2.04 / 2.04 / 2.04 | 0.00 / 0.00 / 0.00 | 0.00 / 0.00 / 0.00 |
